# Excerpts of the DFT runs: Y2V4Cu3O16

Calculated with VASP (r²SCAN+rVV10).

The nominal charges in Y2V4Cu3O16 are Y +3, V +5, Cu +2 and O -2.

VASP, the last line of OSZICAR for every state that had DFT:
polymorph S4, state S4, 25 atoms: 1 F= -.28941808E+03 E0= -.28941808E+03  d E =-.142701E-39  mag=     3.0000
    E0 / atoms = -289.41808 / 25 = -11.57672 eV
polymorph S5, state S5, 50 atoms: 1 F= -.57882715E+03 E0= -.57882715E+03  d E =-.295723E-26  mag=     6.0000
    E0 / atoms = -578.82715 / 50 = -11.57654 eV
polymorph S3, state S3, 50 atoms: 1 F= -.57880469E+03 E0= -.57880469E+03  d E =-.135876E-21  mag=     6.0000
    E0 / atoms = -578.80469 / 50 = -11.57609 eV
polymorph S1, state S1, 25 atoms: 1 F= -.28939856E+03 E0= -.28939856E+03  d E =-.743922E-11  mag=     3.0000
    E0 / atoms = -289.39856 / 25 = -11.57594 eV
polymorph S7, state S7, 50 atoms: 1 F= -.57876305E+03 E0= -.57876305E+03  d E =-.170899E-26  mag=     6.0000
    E0 / atoms = -578.76305 / 50 = -11.57526 eV
polymorph S8, state S8, 25 atoms: 1 F= -.28936275E+03 E0= -.28936275E+03  d E =-.549863E-21  mag=     3.0000
    E0 / atoms = -289.36275 / 25 = -11.57451 eV
polymorph S6, state S6, 50 atoms: 1 F= -.57871960E+03 E0= -.57871960E+03  d E =-.290877E-25  mag=     6.0000
    E0 / atoms = -578.71960 / 50 = -11.57439 eV
polymorph S2, state S2, 25 atoms: 1 F= -.28925960E+03 E0= -.28925960E+03  d E =-.513253E-56  mag=     3.0000
    E0 / atoms = -289.25960 / 25 = -11.57038 eV
polymorph S9, state S9, 25 atoms: 1 F= -.28923049E+03 E0= -.28923049E+03  d E =-.431728E-12  mag=     3.0000
    E0 / atoms = -289.23049 / 25 = -11.56922 eV
polymorph S155, state S155, 50 atoms: 1 F= -.57657442E+03 E0= -.57657442E+03  d E =-.528772E-38  mag=     6.0000
    E0 / atoms = -576.57442 / 50 = -11.53149 eV
The same for the competing phases that are in no reaction up to 1200 K:
CuO3V, 20 atoms: 1 F= -.21357659E+03 E0= -.21357659E+03  d E =-.898194E-30
    E0 / atoms = -213.57659 / 20 = -10.67883 eV
Cu3O4V, 16 atoms: 1 F= -.16334974E+03 E0= -.16334974E+03  d E =-.128261E-17
    E0 / atoms = -163.34974 / 16 = -10.20936 eV
O2 (a lone molecule), 2 atoms: 1 F= -.11518326E+02 E0= -.11518326E+02  d E =-.439420E-29  mag=     2.0000
    E0 / atoms = -11.51833 / 2 = -5.75916 eV

VASP's OSZICAR for state S4:
       N       E                     dE             d eps       ncg     rms          rms(c)
DAV:   1     0.469832961541E+04    0.46983E+04   -0.98385E+04 17504   0.207E+03
DAV:   2     0.637033846162E+03   -0.40613E+04   -0.39115E+04 22944   0.111E+03
DAV:   3    -0.246239461830E+03   -0.88327E+03   -0.81638E+03 31200   0.525E+02
DAV:   4    -0.409068873723E+03   -0.16283E+03   -0.15557E+03 32656   0.295E+02
DAV:   5    -0.432147754304E+03   -0.23079E+02   -0.22584E+02 32728   0.100E+02
DAV:   6    -0.436145955211E+03   -0.39982E+01   -0.39340E+01 32728   0.464E+01    0.749E+01
DAV:   7    -0.296701297302E+03    0.13944E+03   -0.96308E+01 29504   0.111E+02    0.567E+01
DAV:   8    -0.291381471556E+03    0.53198E+01   -0.91364E+01 31632   0.924E+01    0.465E+01
DAV:   9    -0.289934763681E+03    0.14467E+01   -0.20208E+01 29424   0.912E+01    0.413E+01
DAV:  10    -0.289196959251E+03    0.73780E+00   -0.33597E+00 31776   0.207E+01    0.202E+01
DAV:  11    -0.290266049269E+03   -0.10691E+01   -0.32533E+00 31744   0.211E+01    0.113E+01
DAV:  12    -0.289520736762E+03    0.74531E+00   -0.88146E-01 31200   0.178E+01    0.689E+00
DAV:  13    -0.289465996655E+03    0.54740E-01   -0.34574E-01 32736   0.456E+00    0.323E+00
DAV:  14    -0.289419812648E+03    0.46184E-01   -0.91886E-02 32240   0.384E+00    0.164E+00
DAV:  15    -0.289418470290E+03    0.13424E-02   -0.46732E-02 30696   0.187E+00    0.509E-01
DAV:  16    -0.289418058869E+03    0.41142E-03   -0.56070E-03 32480   0.828E-01    0.415E-01
DAV:  17    -0.289418305268E+03   -0.24640E-03   -0.46451E-03 31400   0.639E-01    0.277E-01
DAV:  18    -0.289418108298E+03    0.19697E-03   -0.67744E-04 29712   0.320E-01    0.160E-01
DAV:  19    -0.289418111301E+03   -0.30027E-05   -0.74630E-04 30680   0.195E-01    0.996E-02
DAV:  20    -0.289418096149E+03    0.15152E-04   -0.14376E-04 27968   0.144E-01    0.632E-02
DAV:  21    -0.289418085235E+03    0.10915E-04   -0.13141E-05 14480   0.540E-02    0.394E-02
DAV:  22    -0.289418081238E+03    0.39970E-05   -0.94957E-05 25184   0.691E-02    0.107E-02
DAV:  23    -0.289418081327E+03   -0.89429E-07   -0.38924E-06 12384   0.381E-02
   1 F= -.28941808E+03 E0= -.28941808E+03  d E =-.142701E-39  mag=     3.0000

VASP's OUTCAR for state S4, positions and forces, with the atoms in the order O O O O O O O O O O O O O O O O V V V V Cu Cu Cu Y Y:
 POSITION                                       TOTAL-FORCE (eV/Angst)
 -----------------------------------------------------------------------------------
     -2.08217      0.46307      6.64094        -0.000344      0.000682      0.004361
     -3.71301      3.88187      7.46678        -0.009692     -0.002182     -0.000066
      0.17768     -0.80308      5.35668         0.001115     -0.004751      0.002666
     -1.78452      2.43561      4.66634         0.003600     -0.002163     -0.009639
      0.00731      0.97391      0.72315         0.018550     -0.010847     -0.011218
      2.58011      0.50853      0.38044         0.017076     -0.004733     -0.003545
      0.79003      1.80974      5.88283        -0.006073      0.000434     -0.000289
      0.27363      0.12232      7.98948         0.010390     -0.008014      0.016346
     -1.23912      5.23377      2.57731         0.004946      0.000179     -0.001437
      0.86328      1.98666      3.17831        -0.002446      0.002592      0.007546
     -1.12217      3.22842      7.20491         0.003939     -0.013788      0.014149
     -3.10887      1.75485      9.28163        -0.008396      0.020986     -0.003167
      3.84029      0.17005      3.12461        -0.001544      0.003303      0.002299
      0.28050      4.28997      4.84455         0.004900     -0.007726     -0.000902
      0.95247      4.07281      1.29476        -0.009629     -0.015358     -0.000481
      3.41175      2.65109      1.99094        -0.003014     -0.000732     -0.004361
     -0.43782      5.00409      1.05583         0.001448      0.009101     -0.006352
     -0.69028     -0.57824      6.83385        -0.005319      0.018262      0.001902
     -0.49305      1.43303      2.25851        -0.013253     -0.004024     -0.003380
     -0.45977      2.95188      5.63412         0.002182      0.023777      0.014521
      2.64404      2.57012      0.27770        -0.005491      0.001316     -0.010706
      2.42650     -2.14538      8.69973        -0.000369      0.001995     -0.002475
     -2.90570      2.12606      7.28796        -0.000672     -0.007687     -0.006548
      1.99880      0.43267      4.50345         0.000252      0.001591      0.003594
      2.07488      3.98942      3.36008        -0.002155     -0.002214     -0.002818
 -----------------------------------------------------------------------------------
    total drift:                                0.001255     -0.000679      0.000138
